# A search for hops corrected by DFT for S2: ErAs3O9

Its self-consistent runs
| Program | Functional | Cutoff (eV) | Cell | Å³/atom | k-points | Energy (eV) | Pressure (GPa) | Largest force (eV/Å) |
| --- | --- | --- | --- | --- | --- | --- | --- | --- |
| VASP | r2scan+rvv10 (4f in the core, charge +2) | 600 | Er6As18O53 | 11.470 | 1 | −914.02841 | −3.827 | 4.3733 |
| VASP | r2scan+rvv10 (4f in the core, charge +2) | 600 | Er6As18O53 | 11.470 | 1 | −916.00643 | −3.770 | 3.5632 |
| VASP | r2scan+rvv10 (4f in the core, charge +2) | 600 | Er6As18O53 | 11.470 | 1 | −917.15887 | −3.202 | 1.5565 |
| VASP | r2scan+rvv10 (4f in the core, charge +2) | 600 | Er6As18O53 | 11.470 | 1 | −917.00137 | −3.096 | 2.7655 |
| VASP | r2scan+rvv10 (4f in the core, charge +2) | 600 | Er6As18O53 | 11.470 | 1 | −917.28797 | −3.167 | 1.4402 |
| VASP | r2scan+rvv10 (4f in the core, charge +2) | 600 | Er6As18O53 | 11.470 | 1 | −917.30252 | −3.055 | 1.3063 |
| VASP | r2scan+rvv10 (4f in the core, charge +2) | 600 | Er6As18O53 | 11.470 | 1 | −917.37542 | −3.117 | 0.2304 |
| VASP | r2scan+rvv10 (4f in the core, charge +2) | 600 | Er6As18O53 | 11.470 | 1 | −916.08872 | −3.057 | 0.7754 |
| VASP | r2scan+rvv10 (4f in the core, charge +2) | 600 | Er6As18O53 | 11.470 | 1 | −916.17270 | −2.194 | 0.1838 |
| VASP | r2scan+rvv10 (4f in the core, charge +2) | 600 | Er6As18O53 | 11.470 | 1 | −916.17661 | −2.177 | 0.2903 |
| VASP | r2scan+rvv10 (4f in the core, charge +2) | 600 | Er6As18O53 | 11.470 | 1 | −916.52435 | −3.907 | 0.7905 |
| VASP | r2scan+rvv10 (4f in the core, charge +2) | 600 | Er6As18O53 | 11.470 | 1 | −916.57298 | −3.380 | 0.1547 |
| VASP | r2scan+rvv10 (4f in the core, charge +2) | 600 | Er6As18O53 | 11.470 | 1 | −916.59492 | −3.250 | 0.2448 |
| VASP | r2scan+rvv10 (4f in the core, charge +2) | 600 | Er6As18O53 | 11.470 | 1 | −913.02508 | −3.767 | 4.6381 |
| VASP | r2scan+rvv10 (4f in the core, charge +2) | 600 | Er6As18O53 | 11.470 | 1 | −915.18156 | −3.827 | 4.0827 |
| VASP | r2scan+rvv10 (4f in the core, charge +2) | 600 | Er6As18O53 | 11.470 | 1 | −916.54866 | −3.457 | 1.7370 |
| VASP | r2scan+rvv10 (4f in the core, charge +2) | 600 | Er6As18O53 | 11.470 | 1 | −916.31709 | −3.270 | 2.6478 |
| VASP | r2scan+rvv10 (4f in the core, charge +2) | 600 | Er6As18O53 | 11.470 | 1 | −916.74805 | −3.298 | 0.9187 |
| VASP | r2scan+rvv10 (4f in the core, charge +2) | 600 | Er6As18O53 | 11.470 | 1 | −916.77057 | −3.363 | 1.0630 |
| VASP | r2scan+rvv10 (4f in the core, charge +2) | 600 | Er6As18O53 | 11.470 | 1 | −916.80714 | −3.236 | 0.2681 |
| VASP | r2scan+rvv10 (4f in the core, charge +2) | 600 | Er6As18O53 | 11.470 | 1 | −913.23641 | −4.067 | 5.7120 |
| VASP | r2scan+rvv10 (4f in the core, charge +2) | 600 | Er6As18O53 | 11.470 | 1 | −915.51652 | −3.580 | 3.7977 |
| VASP | r2scan+rvv10 (4f in the core, charge +2) | 600 | Er6As18O53 | 11.470 | 1 | −916.36683 | −3.056 | 2.4600 |
| VASP | r2scan+rvv10 (4f in the core, charge +2) | 600 | Er6As18O53 | 11.470 | 1 | −916.24400 | −2.179 | 3.8525 |
| VASP | r2scan+rvv10 (4f in the core, charge +2) | 600 | Er6As18O53 | 11.470 | 1 | −916.74689 | −2.788 | 0.7790 |
| VASP | r2scan+rvv10 (4f in the core, charge +2) | 600 | Er6As18O53 | 11.470 | 1 | −916.76940 | −2.397 | 1.0908 |
| VASP | r2scan+rvv10 (4f in the core, charge +2) | 600 | Er6As18O53 | 11.470 | 1 | −916.83141 | −2.464 | 0.3924 |
| VASP | r2scan+rvv10 (4f in the core, charge +2) | 600 | Er6As18O53 | 11.470 | 1 | −914.82744 | −3.931 | 2.6136 |
| VASP | r2scan+rvv10 (4f in the core, charge +2) | 600 | Er6As18O53 | 11.470 | 1 | −915.65234 | −3.570 | 1.4505 |
| VASP | r2scan+rvv10 (4f in the core, charge +2) | 600 | Er6As18O53 | 11.470 | 1 | −915.76466 | −3.269 | 1.0235 |
| VASP | r2scan+rvv10 (4f in the core, charge +2) | 600 | Er6As18O53 | 11.470 | 1 | −915.74934 | −2.966 | 1.7744 |
| VASP | r2scan+rvv10 (4f in the core, charge +2) | 600 | Er6As18O53 | 11.470 | 1 | −915.77808 | −3.208 | 0.3830 |
| VASP | r2scan+rvv10 (4f in the core, charge +2) | 600 | Er6As18O53 | 11.470 | 1 | −915.77555 | −3.046 | 0.4865 |
| VASP | r2scan+rvv10 (4f in the core, charge +2) | 600 | Er6As18O53 | 11.470 | 1 | −915.79450 | −3.156 | 0.0945 |
| VASP | r2scan+rvv10 (4f in the core, charge +2) | 600 | Er6As18O53 | 11.470 | 1 | −915.84515 | −3.263 | 1.0296 |
| VASP | r2scan+rvv10 (4f in the core, charge +2) | 600 | Er6As18O53 | 11.470 | 1 | −916.09576 | −2.773 | 0.3013 |
| VASP | r2scan+rvv10 (4f in the core, charge +2) | 600 | Er6As18O53 | 11.470 | 1 | −916.15298 | −2.201 | 0.0788 |
| VASP | r2scan+rvv10 (4f in the core, charge +2) | 600 | Er6As18O53 | 11.470 | 1 | −913.71101 | −2.743 | 2.4979 |
| VASP | r2scan+rvv10 (4f in the core, charge +2) | 600 | Er6As18O53 | 11.470 | 1 | −913.67251 | −2.737 | 2.8567 |
| VASP | r2scan+rvv10 (4f in the core, charge +2) | 600 | Er6As18O53 | 11.470 | 1 | −914.87208 | −2.840 | 1.7330 |
| VASP | r2scan+rvv10 (4f in the core, charge +2) | 600 | Er6As18O53 | 11.470 | 1 | −915.17619 | −2.460 | 1.8451 |
| VASP | r2scan+rvv10 (4f in the core, charge +2) | 600 | Er6As18O53 | 11.470 | 1 | −915.23065 | −2.335 | 1.1782 |
| VASP | r2scan+rvv10 (4f in the core, charge +2) | 600 | Er6As18O53 | 11.470 | 1 | −915.27324 | −2.553 | 0.3770 |
| VASP | r2scan+rvv10 (4f in the core, charge +2) | 600 | Er6As18O53 | 11.470 | 1 | −915.27747 | −2.521 | 0.4066 |
| VASP | r2scan+rvv10 (4f in the core, charge +2) | 600 | Er6As18O53 | 11.470 | 1 | −915.29577 | −2.581 | 0.7678 |
